# Powder patterns and thermal motion: Yb2Os3S8O24, polymorph S5

DFT here is VASP in r²SCAN+rVV10.

The nominal charges in Yb2Os3S8O24 are Yb +2, Os +4, S +4 and O -2.

Conventional cell of polymorph S5 at 300 K, from DFT's static cell and the learned potential's expansion by zero-point and thermal motion together
| Space group | a (Å) | b | c | α (°) | β | γ |
| --- | --- | --- | --- | --- | --- | --- |
| P1 | 8.132 | 8.441 | 8.644 | 96.9 | 105.8 | 105.4 |

Its highest X-ray peaks from 2θ = 3.1° to 70°, simulated for a wavelength of 1.5406 Å and lines 0.12° wide, each given by the reflection that adds the most at its top, and how far the learned potential's own cell would shift that
| h k l | d (Å) | 2θ (°) | Peak's height (highest = 100) | Shift in 2θ (°) |
| --- | --- | --- | --- | --- |
| 1 0 −1 | 6.638 | 13.33 | 45 | 0.02 |
| −1 1 1 | 5.399 | 16.41 | 100 | 0.04 |
| 1 −1 1 | 4.848 | 18.28 | 67 | 0.05 |
| 1 1 −2 | 3.752 | 23.70 | 52 | 0.06 |
| 1 1 1 | 3.617 | 24.59 | 41 | −0.06 |
| 2 −2 0 | 3.274 | 27.22 | 47 | 0.15 |

Mean square displacements in S5 at 300 K, in the learned potential (Å²)
| O | S | Yb | Os |
| --- | --- | --- | --- |
| 0.0139 | 0.0084 | 0.0068 | 0.0068 |

Limits and warnings
Texture, absorption, anomalous scattering and diffuse scattering are left out.
The neutron pattern is the nuclei's alone, with no magnetic lines.
No separate long-range electric term is added to the phonons, so the splitting of longitudinal from transverse optical modes is missing at Γ and rough near it.
